# Optical properties: KV12Ag2Au9O36, polymorph S374

The nominal charges in KV12Ag2Au9O36 are K +1, V +5, Ag +1, Au +1 and O -2.

Optical properties of KV12Ag2Au9O36 in polymorph S374
Structure: S374 (P1), 60 atoms
Method: independent electrons in r²SCAN+rVV10, shifted by 0.64 eV to HSE06's gap
Left out: excitons, local fields (not in the ±; a field response has them), transitions that need a phonon, spin–orbit coupling in the spectrum, bands over 24 eV up
Not converged: absorption just above the edge, and so its onset and a film's efficiency


VASP, diagonal of the static dielectric tensor before the shift (principal values and birefringence use the whole tensor)
     E(ev)        X           Y           Z
    0.000000    6.196733    6.688633    6.608800

VASP, HSE06's levels at the band edges (eV)
 k-point     3 :       0.0000    0.5000    0.0000
  band No.  band energies     occupation
    294       2.1173      2.00000
    295       2.8427      2.00000
    296       4.7646      0.00000
    297       4.8864      0.00000
 k-point     1 :       0.0000    0.0000    0.0000
  band No.  band energies     occupation
    294       2.3560      2.00000
    295       2.7641      2.00000
    296       4.7010      0.00000
    297       4.9253      0.00000

Direct transitions in r²SCAN+rVV10, with oscillator strengths f along x, y, z
lowest: 1.243 eV at (0, 0.333, 0), (Au d 61%, O p 15% and V d 14%) → (V d 76% and O p 14%), f = 0.0033, 0.1927, 0.0292

First and highest prominent peaks of the mean ε₂ below 12 eV
5.20 eV: 6.22, Au d → V d 28% and O p → V d 26%

Highest prominent peak of the loss function below 24 eV
11.6 eV: 0.92
at the end of that range it is higher, 1.16, so that peak isn't the main loss
the last 2 eV aren't reliable (no local fields, and the bands are running out)

Colour of daylight after 10 µm (CIELAB)
after the shift: L* 7, a* 42, b* 13
with no shift: L* 0, a* 0, b* 0

Values (± is the change between k-meshes, and at least the last digit)
Gap in r²SCAN+rVV10 (eV): 1.22
Gap in HSE06 (eV): 1.86 ± 0.03
Least direct gap after the shift (eV): 1.88 ± 0.03
Gap in HSE06 with r²SCAN's spin–orbit change (eV): 1.80 ± 0.03
Mean electronic permittivity after the shift: 5.79 ± 0.04
Most that the missing bands could add to it, by the sum rule: 0.91
Mean permittivity with no shift: 6.50
Mean index at 1064 nm: 2.480 ± 0.011
Birefringence at 1064 nm without local fields: 0.289 ± 0.007
Energy at which absorption first reaches 1 per µm (eV): 1.88 ± 0.03
Absorption 0.5 eV above the least direct gap (1/µm): 5.6 ± 0.5
Exciton's radius in the hydrogen model (Å): 0.8 (under the model's least radius, 8; binding: no value)
Ideal solar efficiency of a 500 nm film (%): 24.8 ± 0.6
Solar limit of a perfect absorber with the same gap (%): 25.9 ± 0.7



Wall time and hardware
Rough PBE steps, only to start the orbitals (for the spectrum), in VASP at 600 eV, 60 atoms of S374 (P1), 8 k-points, 352 bands: 1202 s on 16 CPU cores (AMD EPYC)
r²SCAN+rVV10, self-consistent (for the spectrum), in VASP at 600 eV, 60 atoms of S374 (P1), 8 k-points, 352 bands: 4266 s on 16 CPU cores (AMD EPYC)
r²SCAN+rVV10, dielectric function at the held density (for the spectrum), in VASP at 600 eV, 60 atoms of S374 (P1), 4 k-points, 560 bands: 619 s on 16 CPU cores (AMD EPYC)
r²SCAN+rVV10, dielectric function at the held density (for the spectrum), in VASP at 600 eV, 60 atoms of S374 (P1), 10 k-points, 560 bands: 1537 s on 16 CPU cores (AMD EPYC)
r²SCAN+rVV10, dipoles at single k-points at the held density (for the spectrum), in VASP at 600 eV, 60 atoms of S374 (P1), 4 k-points, 368 bands: 1496 s on 16 CPU cores (AMD EPYC)
Rough PBE steps, only to start the orbitals (for HSE06's gap), in VASP at 500 eV, 60 atoms of S374 (P1), 4 k-points, 349 bands: 400 s on 16 CPU cores (AMD EPYC)
r²SCAN, self-consistent (for HSE06's gap), in VASP at 500 eV, 60 atoms of S374 (P1), 4 k-points, 349 bands: 468 s on 16 CPU cores (AMD EPYC)
r²SCAN, continued with the band edges' points (for HSE06's gap), in VASP at 500 eV, 60 atoms of S374 (P1), 6 k-points, 350 bands: 566 s on 16 CPU cores (AMD EPYC)
HSE06, self-consistent from converged r²SCAN orbitals (for HSE06's gap), in VASP at 500 eV, 60 atoms of S374 (P1), 6 k-points, 344 bands: 8291 s on 16 CPU cores (AMD EPYC)
Rough PBE steps, only to start the orbitals (for the error bar of HSE06's gap), in VASP at 500 eV, 60 atoms of S374 (P1), 1 k-point, 352 bands: 90 s on 16 CPU cores (AMD EPYC)
r²SCAN, self-consistent (for the error bar of HSE06's gap), in VASP at 500 eV, 60 atoms of S374 (P1), 1 k-point, 352 bands: 117 s on 16 CPU cores (AMD EPYC)
r²SCAN, continued with the band edges' points (for the error bar of HSE06's gap), in VASP at 500 eV, 60 atoms of S374 (P1), 3 k-points, 352 bands: 289 s on 16 CPU cores (AMD EPYC)
HSE06, self-consistent from converged r²SCAN orbitals (for the error bar of HSE06's gap), in VASP at 500 eV, 60 atoms of S374 (P1), 3 k-points, 352 bands: 974 s on 16 CPU cores (AMD EPYC)
Rough PBE steps, only to start the orbitals (for the spin–orbit change), in VASP at 500 eV, 60 atoms of S374 (P1), 4 k-points, 349 bands: 266 s on 16 CPU cores (AMD EPYC)
r²SCAN, self-consistent (for the spin–orbit change), in VASP at 500 eV, 60 atoms of S374 (P1), 4 k-points, 349 bands: 382 s on 16 CPU cores (AMD EPYC)
r²SCAN, continued with the band edges' points (for the spin–orbit change), in VASP at 500 eV, 60 atoms of S374 (P1), 6 k-points, 350 bands: 449 s on 16 CPU cores (AMD EPYC)
Rough PBE steps, only to start the orbitals of spinors (for the spin–orbit change), in VASP at 500 eV, 60 atoms of S374 (P1), 4 k-points, 700 bands: 1367 s on 16 CPU cores (AMD EPYC)
r²SCAN with spin–orbit coupling, self-consistent (for the spin–orbit change), in VASP at 500 eV, 60 atoms of S374 (P1), 4 k-points, 700 bands: 1659 s on 16 CPU cores (AMD EPYC)
r²SCAN with spin–orbit coupling, continued with the band edges' points (for the spin–orbit change), in VASP at 500 eV, 60 atoms of S374 (P1), 6 k-points, 700 bands: 2123 s on 16 CPU cores (AMD EPYC)

Further known sources of error: the limited number of empty bands.
